# A search for the first reaction for S58: Si3SnHgSe9

Its self-consistent runs, the preliminary ones and those for corrections included. Energies and band edges depend on the cutoff and k-points, and different programs and functionals share no zero
| Program | Functional | Cutoff (eV) | Cell | Å³/atom | k-points | Energy (eV) | Pressure (GPa) | Largest force (eV/Å) |
| --- | --- | --- | --- | --- | --- | --- | --- | --- |
| VASP | r2scan+rvv10 (spin) | 500 | Si4Se8 | 28.550 | 8 | −154.07810 |  | 0.0555 |
| VASP | r2scan+rvv10 | 600 | Si4Se8 | 26.765 | 6 | −154.13678 | 0.025 | 0.0063 |
| VASP | r2scan+rvv10 | 600 | Si4Se8 | 26.777 | 6 | −154.13682 | −0.002 | 0.0021 |
| VASP | r2scan+rvv10 | 600 | Si4Se8 | 26.777 | 24 | −154.15525 | 0.006 | 0.0140 |
| VASP | r2scan+rvv10 (spin) | 500 | Sn1Se2 | 27.707 | 12 | −53.91321 |  | 0.0283 |
| VASP | r2scan+rvv10 | 600 | Sn1Se2 | 26.732 | 9 | −53.85900 | −0.029 | 0.0007 |
| VASP | r2scan+rvv10 | 600 | Sn1Se2 | 26.574 | 12 | −53.92648 | −0.044 | 0.0052 |
| VASP | r2scan+rvv10 | 600 | Sn1Se2 | 26.574 | 38 | −53.95808 | −0.121 | 0.0318 |
| VASP | r2scan+rvv10 (spin) | 500 | Si1Hg2Se4 | 26.469 | 8 | −165.26540 |  | 0.0173 |
| VASP | r2scan+rvv10 | 600 | Si1Hg2Se4 | 26.104 | 5 | −165.10956 | −0.000 | 0.0024 |
| VASP | r2scan+rvv10 | 600 | Si1Hg2Se4 | 26.104 | 24 | −165.30239 | −0.265 | 0.0985 |
| VASP | r2scan+rvv10 (spin) | 500 | Si2Se4 | 31.674 | 8 | −76.92326 |  | 0.0597 |
| VASP | r2scan+rvv10 | 600 | Si2Se4 | 28.003 | 8 | −76.99636 | 0.027 | 0.0018 |
| VASP | r2scan+rvv10 | 600 | Si2Se4 | 28.027 | 8 | −76.99661 | 0.007 | 0.0023 |
| VASP | r2scan+rvv10 | 600 | Si2Se4 | 28.027 | 27 | −76.99295 | 0.039 | 0.0080 |
| VASP | r2scan+rvv10 (spin) | 500 | Ca10F5 | 28.522 | 6 | −161.09037 |  | 0.1513 |
| VASP | r2scan+rvv10 (spin) | 600 | Ca10F5 | 28.142 | 13 | −161.16103 | 0.006 | 0.0226 |
| VASP | r2scan+rvv10 | 500 | Ca10F5 | 28.142 | 21 | −160.84775 |  | 0.0878 |
| VASP | r2scan+rvv10 (spin) | 500 | Ca10F5 | 28.142 | 21 | −161.13143 |  | 0.0389 |
| VASP | r2scan+rvv10 (spin) | 600 | Ca10F5 | 28.142 | 36 | −161.15329 | −0.011 | 0.0397 |
| VASP | r2scan+rvv10 (spin) | 500 | Ca2F6 | 11.819 | 18 | −65.28829 |  | 0.0969 |
| VASP | r2scan+rvv10 (spin) | 600 | Ca2F6 | 11.754 | 32 | −65.27925 | −0.020 | 0.0066 |
| VASP | r2scan+rvv10 | 500 | Ca2F6 | 11.754 | 48 | −65.31796 |  | 0.0133 |
| VASP | r2scan+rvv10 (spin) | 500 | Ca2F6 | 11.754 | 48 | −65.28390 |  | 0.0110 |
| VASP | r2scan+rvv10 (spin) | 500 | Ca2F6 | 11.754 | 48 | −65.28541 |  | 0.0081 |
| VASP | r2scan+rvv10 (spin) | 500 | Ca2F6 | 11.754 | 48 | −65.31796 |  | 0.0141 |
| VASP | r2scan+rvv10 (spin) | 500 | Ca4F12 | 11.754 | 42 | −130.63603 |  | 0.0121 |
| VASP | r2scan+rvv10 (spin) | 500 | Ca2F6 | 11.754 | 53 | −65.28646 |  | 0.0108 |
| VASP | r2scan+rvv10 (spin) | 500 | Ca4F12 | 11.754 | 28 | −130.64431 |  | 0.0169 |
| VASP | r2scan+rvv10 | 600 | Ca2F6 | 11.754 | 138 | −65.28955 | −0.586 | 0.0094 |
| VASP | r2scan+rvv10 (spin) | 500 | Ca1F2 | 13.533 | 10 | −30.16720 |  | 0.0000 |
| VASP | r2scan+rvv10 | 600 | Ca1F2 | 13.219 | 8 | −30.17696 | 0.033 | 0.0000 |
| VASP | r2scan+rvv10 | 600 | Ca1F2 | 13.219 | 29 | −30.17706 | 0.017 | 0.0000 |
| VASP | r2scan+rvv10 (spin) | 500 | Ca4F8 | 12.305 | 12 | −120.42224 |  | 0.0464 |
| VASP | r2scan+rvv10 | 600 | Ca4F8 | 12.062 | 10 | −120.42164 | −0.067 | 0.0078 |
| VASP | r2scan+rvv10 | 600 | Ca4F8 | 12.062 | 36 | −120.42181 | −0.010 | 0.0057 |
| VASP | r2scan+rvv10 (spin) | 500 | Ca2F4 | 15.940 | 12 | −59.77253 |  | 0.0643 |
| VASP | r2scan+rvv10 | 600 | Ca2F4 | 15.615 | 9 | −59.76114 | 0.026 | 0.0021 |
| VASP | r2scan+rvv10 | 600 | Ca2F4 | 15.615 | 33 | −59.76117 | 0.016 | 0.0021 |
| VASP | r2scan+rvv10 (spin) | 500 | Ca1Se1 | 26.204 | 10 | −30.51620 |  | 0.0000 |
| VASP | r2scan+rvv10 | 600 | Ca1Se1 | 25.823 | 8 | −30.51286 | 0.012 | 0.0000 |
| VASP | r2scan+rvv10 | 600 | Ca1Se1 | 25.823 | 20 | −30.52621 | −0.089 | 0.0000 |
| VASP | r2scan+rvv10 (spin) | 500 | Ca1Si1F6 | 13.976 | 10 | −67.54463 |  | 0.0463 |
| VASP | r2scan+rvv10 | 600 | Ca1Si1F6 | 12.410 | 6 | −67.59182 | 0.067 | 0.0093 |
| VASP | r2scan+rvv10 | 600 | Ca1Si1F6 | 12.455 | 10 | −67.59317 | −0.102 | 0.0091 |
| VASP | r2scan+rvv10 | 600 | Ca1Si1F6 | 12.455 | 40 | −67.59277 | −0.243 | 0.0090 |
| VASP | r2scan+rvv10 (spin) | 500 | Si2Hg8Se12 | 27.214 | 6 | −583.71399 |  | 0.0688 |
| VASP | r2scan+rvv10 | 600 | Si2Hg8Se12 | 26.318 | 6 | −583.87172 | 0.035 | 0.0160 |
| VASP | r2scan+rvv10 | 600 | Si2Hg8Se12 | 26.318 | 14 | −583.88982 | 0.061 | 0.0141 |
